# More states and competing phases in DFT: ErAs3O9

DFT here is VASP in r²SCAN+rVV10.

S522, as DFT relaxed it:
R3m; a 9.478, b 9.478, c 10.065, α 90.0, β 90.0, γ 120.0
Er 3a 0.000 0.000 0.041
Er 3a 0.000 0.000 0.633
As 18c 0.019 0.687 0.473
O 9b 0.242 0.758 0.510
O 9b 0.809 0.191 0.425
O 18c 0.739 0.736 0.640
O 9b 0.094 0.188 0.446
O 9b 0.864 0.136 0.168
Er has 9 or 12 O at 2.38–2.59 Å; As has 6 O at 1.78–1.91 Å.

The relaxation of S522 on the coarser k-mesh, printed by the script:
step   energy/eV  volume/Å³  force/(eV/Å)  pressure/GPa  cycles
   1   -304.0761    257.617        0.4553         4.046       8
   2  -304.15476    260.444        0.0281         0.391      12
   3  -304.15555    260.993        0.0099        -0.025      12

VASP's OSZICAR for S522, on the final 4×4×4 k-mesh:
       N       E                     dE             d eps       ncg     rms          rms(c)
DAV:   1    -0.304168936764E+03   -0.30417E+03   -0.54135E+00  5960   0.179E+01    0.267E+00
DAV:   2    -0.304174861792E+03   -0.59250E-02   -0.37625E-01  6008   0.363E+00    0.160E+00
DAV:   3    -0.304173876961E+03    0.98483E-03   -0.84005E-02  6904   0.179E+00    0.508E-01
DAV:   4    -0.304172153944E+03    0.17230E-02   -0.81483E-03  5784   0.706E-01    0.284E-01
DAV:   5    -0.304172136594E+03    0.17350E-04   -0.24337E-03  6736   0.308E-01    0.483E-02
DAV:   6    -0.304172135766E+03    0.82748E-06   -0.20207E-04  5328   0.130E-01    0.198E-02
DAV:   7    -0.304172148653E+03   -0.12887E-04   -0.33423E-05  4112   0.358E-02    0.698E-03
DAV:   8    -0.304172152112E+03   -0.34591E-05   -0.46501E-06  3184   0.291E-02
   1 F= -.30417215E+03 E0= -.30417215E+03  d E =-.156500E-16
